# A shear to the peak of the stress for S1: MnSnN6O18

Its self-consistent runs, the preliminary ones and those for corrections included. Energies and band edges depend on the cutoff and k-points, and different programs and functionals share no zero. A gap that is reported also takes in k-points off these meshes
| Program | Functional | Cutoff (eV) | Cell | Å³/atom | k-points | Energy (eV) | Band edges on its mesh (eV) | Pressure (GPa) | Largest force (eV/Å) |
| --- | --- | --- | --- | --- | --- | --- | --- | --- | --- |
| Our DFT code | r2scan+rvv10 (spin) | 500 | Mn1Sn1N6O18 | 11.334 | 11 | −22443.35032 | 3.8220 5.7883 | −0.190 | 0.0713 |
| Our DFT code | r2scan+rvv10 (spin) | 500 | Mn1Sn1N6O18 | 11.331 | 11 | −22443.35268 | 3.8331 5.7846 | 0.006 | 0.0071 |
| Our DFT code | r2scan+rvv10 (spin) | 500 | Mn1Sn1N6O18 | 11.331 | 34 | −22443.35269 | 3.8353 5.7847 | 0.006 | 0.0071 |
| Our DFT code | r2scan+rvv10 (spin) | 500 | Mn1Sn1N6O18 | 11.331 | 31 | −22443.35009 | 3.8457 5.7833 | 0.000 | 0.0022 |
| Our DFT code | r2scan+rvv10 (spin) | 500 | Mn1Sn1N6O18 | 11.444 | 31 | −22443.34449 | 3.6930 5.6744 | −0.313 | 0.0022 |
| Our DFT code | r2scan+rvv10 (spin) | 500 | Mn1Sn1N6O18 | 11.444 | 31 | −22443.34399 | 3.7120 5.6745 | −0.314 | 0.0019 |
| Our DFT code | r2scan+rvv10 (spin) | 500 | Mn1Sn1N6O18 | 11.444 | 31 | −22443.34697 | 3.7268 5.6830 | −0.206 | 0.0022 |
| Our DFT code | r2scan+rvv10 (spin) | 500 | Mn1Sn1N6O18 | 11.331 | 31 | −22443.34809 | 3.8461 5.7832 | 0.005 | 0.0021 |
| Our DFT code | r2scan+rvv10 (spin) | 500 | Mn1Sn1N6O18 | 11.331 | 31 | −22443.34848 | 3.8503 5.7832 | 0.002 | 0.0009 |
| Our DFT code | r2scan+rvv10 (spin) | 500 | Mn1Sn1N6O18 | 11.331 | 31 | −22443.35012 | 3.8445 5.7829 | −0.000 | 0.0014 |
| Our DFT code | r2scan+rvv10 (spin) | 500 | Mn1Sn1N6O18 | 11.332 | 31 | −22443.31246 | 3.8812 5.7817 | 0.033 | 0.0019 |
| Our DFT code | r2scan+rvv10 (spin) | 500 | Mn1Sn1N6O18 | 11.357 | 31 | −22443.31264 | 3.8582 5.7606 | −0.003 | 0.0012 |
| Our DFT code | r2scan+rvv10 (spin) | 500 | Mn1Sn1N6O18 | 11.390 | 31 | −22443.19762 | 3.8479 5.7324 | 0.047 | 0.0005 |
| Our DFT code | r2scan+rvv10 (spin) | 500 | Mn1Sn1N6O18 | 11.424 | 31 | −22443.19799 | 3.8178 5.7040 | 0.001 | 0.0020 |
| Our DFT code | r2scan+rvv10 (spin) | 500 | Mn1Sn1N6O18 | 11.491 | 31 | −22443.02159 | 3.7408 5.6532 | 0.033 | 0.0020 |
| Our DFT code | r2scan+rvv10 (spin) | 500 | Mn1Sn1N6O18 | 11.518 | 31 | −22443.02130 | 3.7197 5.6314 | 0.003 | 0.0021 |
| Our DFT code | r2scan+rvv10 (spin) | 500 | Mn1Sn1N6O18 | 11.611 | 31 | −22442.80298 | 3.5679 5.5795 | −0.004 | 0.0017 |
| Our DFT code | r2scan+rvv10 (spin) | 500 | Mn1Sn1N6O18 | 11.621 | 31 | −22442.80243 | 3.5628 5.5743 | 0.001 | 0.0022 |
| Our DFT code | r2scan+rvv10 (spin) | 500 | Mn1Sn1N6O18 | 11.722 | 31 | −22442.60516 | 3.1991 5.6067 | 0.253 | 0.0018 |
| Our DFT code | r2scan+rvv10 (spin) | 500 | Mn1Sn1N6O18 | 11.870 | 31 | −22442.64751 | 3.1190 5.5225 | 0.120 | 0.0007 |
| Our DFT code | r2scan+rvv10 (spin) | 500 | Mn1Sn1N6O18 | 12.029 | 31 | −22442.66774 | 3.0038 5.4303 | −0.060 | 0.0017 |
| Our DFT code | r2scan+rvv10 (spin) | 500 | Mn1Sn1N6O18 | 12.033 | 31 | −22442.66952 | 3.0018 5.4365 | −0.052 | 0.0011 |
| Our DFT code | r2scan+rvv10 (spin) | 500 | Mn1Sn1N6O18 | 12.025 | 31 | −22442.67274 | 3.0042 5.4548 | −0.042 | 0.0024 |
| Our DFT code | r2scan+rvv10 (spin) | 500 | Mn1Sn1N6O18 | 12.023 | 31 | −22442.67793 | 2.9870 5.4517 | −0.099 | 0.0019 |
| Our DFT code | r2scan+rvv10 (spin) | 500 | Mn1Sn1N6O18 | 12.019 | 31 | −22442.68767 | 2.9463 5.4519 | −0.229 | 0.0016 |
| Our DFT code | r2scan+rvv10 (spin) | 500 | Mn1Sn1N6O18 | 12.013 | 31 | −22442.69601 | 2.8936 5.4639 | −0.317 | 0.0012 |
| Our DFT code | r2scan+rvv10 (spin) | 500 | Mn1Sn1N6O18 | 11.948 | 31 | −22442.70652 | 2.9102 5.5366 | −0.276 | 0.0012 |
| Our DFT code | r2scan+rvv10 (spin) | 500 | Mn1Sn1N6O18 | 11.823 | 31 | −22442.71715 | 3.0082 5.6652 | −0.155 | 0.0011 |
| Our DFT code | r2scan+rvv10 (spin) | 500 | Mn1Sn1N6O18 | 11.664 | 31 | −22442.72379 | 3.1689 5.8091 | 0.049 | 0.0009 |
| Our DFT code | r2scan+rvv10 (spin) | 500 | Mn1Sn1N6O18 | 11.700 | 31 | −22442.72474 | 3.1318 5.7773 | −0.019 | 0.0014 |
| Our DFT code | r2scan+rvv10 (spin) | 500 | Mn1Sn1N6O18 | 11.691 | 31 | −22442.72487 | 3.1406 5.7854 | −0.003 | 0.0012 |
| Our DFT code | r2scan+rvv10 (spin) | 500 | Mn1Sn1N6O18 | 11.570 | 31 | −22442.91532 | 3.6513 5.5978 | 0.008 | 0.0011 |
| Our DFT code | r2scan+rvv10 (spin) | 500 | Mn1Sn1N6O18 | 11.672 | 31 | −22442.69630 | 3.3391 5.6014 | 0.053 | 0.0013 |
| Our DFT code | r2scan+rvv10 (spin) | 500 | Mn1Sn1N6O18 | 11.715 | 31 | −22442.70648 | 3.2726 5.5830 | 0.055 | 0.0023 |
| Our DFT code | r2scan+rvv10 (spin) | 500 | Mn1Sn1N6O18 | 11.763 | 31 | −22442.71432 | 3.2565 5.5649 | 0.160 | 0.0016 |
| Our DFT code | r2scan+rvv10 (spin) | 500 | Mn1Sn1N6O18 | 12.038 | 31 | −22442.72780 | 3.0893 5.3823 | −0.155 | 0.0010 |
| Our DFT code | r2scan+rvv10 (spin) | 500 | Mn1Sn1N6O18 | 11.952 | 31 | −22442.73243 | 3.1563 5.4406 | −0.007 | 0.0024 |
| Our DFT code | r2scan+rvv10 (spin) | 500 | Mn1Sn1N6O18 | 11.984 | 31 | −22442.73382 | 3.1416 5.4233 | −0.004 | 0.0015 |
| Our DFT code | r2scan+rvv10 (spin) | 500 | Mn1Sn1N6O18 | 12.090 | 31 | −22442.73769 | 3.0843 5.3724 | −0.013 | 0.0018 |
| Our DFT code | r2scan+rvv10 (spin) | 500 | Mn1Sn1N6O18 | 12.189 | 31 | −22442.74592 | 3.0048 5.3227 | −0.030 | 0.0021 |
| Our DFT code | r2scan+rvv10 (spin) | 500 | Mn1Sn1N6O18 | 12.278 | 31 | −22442.74528 | 2.9408 5.2838 | −0.056 | 0.0012 |
| Our DFT code | r2scan+rvv10 (spin) | 500 | Mn1Sn1N6O18 | 12.227 | 31 | −22442.74912 | 2.9894 5.3129 | −0.015 | 0.0018 |
| Our DFT code | r2scan+rvv10 (spin) | 500 | Mn1Sn1N6O18 | 12.221 | 31 | −22442.74998 | 3.0024 5.3207 | −0.000 | 0.0026 |
| Our DFT code | r2scan+rvv10 (spin) | 500 | Mn1Sn1N6O18 | 12.225 | 31 | −22442.75066 | 3.0058 5.3233 | 0.001 | 0.0013 |
| Our DFT code | r2scan+rvv10 (spin) | 500 | Mn1Sn1N6O18 | 12.224 | 31 | −22442.75093 | 3.0053 5.3238 | −0.002 | 0.0024 |
| Our DFT code | r2scan+rvv10 (spin) | 500 | Mn1Sn1N6O18 | 11.596 | 31 | −22442.85943 | 3.6108 5.5839 | 0.006 | 0.0015 |
| Our DFT code | r2scan+rvv10 (spin) | 500 | Mn1Sn1N6O18 | 11.647 | 31 | −22442.74597 | 3.4780 5.5809 | −0.002 | 0.0018 |
| Our DFT code | r2scan+rvv10 (spin) | 500 | Mn1Sn1N6O18 | 11.656 | 31 | −22442.74879 | 3.4062 5.6038 | 0.048 | 0.0028 |
| Our DFT code | r2scan+rvv10 (spin) | 500 | Mn1Sn1N6O18 | 11.710 | 31 | −22442.75316 | 3.3123 5.5928 | 0.101 | 0.0026 |
| Our DFT code | r2scan+rvv10 (spin) | 500 | Mn1Sn1N6O18 | 11.713 | 31 | −22442.75521 | 3.3187 5.5715 | 0.009 | 0.0016 |
| Our DFT code | r2scan+rvv10 (spin) | 500 | Mn1Sn1N6O18 | 11.713 | 31 | −22442.75564 | 3.3170 5.5698 | 0.002 | 0.0024 |
